# Excerpts of the DFT runs: K2CrPdO5

Calculated with VASP (r²SCAN+rVV10).

The nominal charges in K2CrPdO5 are K +1, Cr +6, Pd +2 and O -2.

VASP, the last line of OSZICAR for every state that had DFT:
polymorph S43, state S43, 36 atoms: 1 F= -.39337750E+03 E0= -.39337750E+03  d E =-.388938E-60
    E0 / atoms = -393.37750 / 36 = -10.92715 eV
polymorph S1, state S1, 36 atoms: 1 F= -.39300985E+03 E0= -.39300985E+03  d E =-.523117E-31
    E0 / atoms = -393.00985 / 36 = -10.91694 eV
polymorph S2, state S2, 36 atoms: 1 F= -.39294435E+03 E0= -.39294435E+03  d E =-.276337E-18
    E0 / atoms = -392.94435 / 36 = -10.91512 eV
polymorph S3, state S3, 36 atoms: 1 F= -.39292127E+03 E0= -.39292127E+03  d E =-.313761E-36
    E0 / atoms = -392.92127 / 36 = -10.91448 eV
polymorph S4, state S4, 36 atoms: 1 F= -.39289392E+03 E0= -.39289392E+03  d E =-.178328E-32
    E0 / atoms = -392.89392 / 36 = -10.91372 eV
polymorph S7, state S7, 36 atoms: 1 F= -.39285297E+03 E0= -.39285297E+03  d E =-.339364E-33
    E0 / atoms = -392.85297 / 36 = -10.91258 eV
polymorph S6, state S6, 36 atoms: 1 F= -.39284228E+03 E0= -.39284228E+03  d E =-.305758E-19
    E0 / atoms = -392.84228 / 36 = -10.91229 eV
polymorph S5, state S5, 36 atoms: 1 F= -.39282669E+03 E0= -.39282669E+03  d E =-.933307E-25
    E0 / atoms = -392.82669 / 36 = -10.91185 eV
polymorph S8, state S8, 36 atoms: 1 F= -.39281829E+03 E0= -.39281829E+03  d E =-.565663E-17
    E0 / atoms = -392.81829 / 36 = -10.91162 eV
polymorph S9, state S9, 36 atoms: 1 F= -.39279715E+03 E0= -.39279715E+03  d E =-.868188E-13
    E0 / atoms = -392.79715 / 36 = -10.91103 eV
polymorph S10, state S10, 36 atoms: 1 F= -.39276998E+03 E0= -.39276998E+03  d E =-.464140E-28
    E0 / atoms = -392.76998 / 36 = -10.91028 eV
polymorph S179, state S179, 36 atoms: 1 F= -.39266411E+03 E0= -.39266411E+03  d E =-.145949E-05
    E0 / atoms = -392.66411 / 36 = -10.90734 eV
polymorph S24, state S24, 36 atoms: 1 F= -.39247281E+03 E0= -.39247281E+03  d E =-.292859E-12
    E0 / atoms = -392.47281 / 36 = -10.90202 eV
polymorph S32, state S32, 36 atoms: 1 F= -.39244986E+03 E0= -.39244986E+03  d E =-.562873E-14
    E0 / atoms = -392.44986 / 36 = -10.90138 eV

VASP's OSZICAR for state S43:
       N       E                     dE             d eps       ncg     rms          rms(c)
DAV:   1    -0.399575371048E+03   -0.39958E+03   -0.12138E+01  8880   0.659E+01    0.173E+01
DAV:   2    -0.409419230369E+03   -0.98439E+01   -0.20055E+01  8824   0.111E+02    0.511E+01
DAV:   3    -0.394376678133E+03    0.15043E+02   -0.15048E+01  8544   0.962E+01    0.954E+00
DAV:   4    -0.394018189819E+03    0.35849E+00   -0.44095E+00  9144   0.270E+01    0.577E+00
DAV:   5    -0.393602945297E+03    0.41524E+00   -0.10063E+00  9248   0.143E+01    0.365E+00
DAV:   6    -0.393437881258E+03    0.16506E+00   -0.33806E-01  9216   0.608E+00    0.213E+00
DAV:   7    -0.393405447174E+03    0.32434E-01   -0.77831E-02  9240   0.242E+00    0.156E+00
DAV:   8    -0.393382779769E+03    0.22667E-01   -0.35505E-02  9080   0.170E+00    0.992E-01
DAV:   9    -0.393377197114E+03    0.55827E-02   -0.29472E-02  9056   0.133E+00    0.431E-01
DAV:  10    -0.393377488964E+03   -0.29185E-03   -0.96327E-03  9216   0.942E-01    0.262E-01
DAV:  11    -0.393377513671E+03   -0.24708E-04   -0.12029E-03  8864   0.280E-01    0.141E-01
DAV:  12    -0.393377514188E+03   -0.51621E-06   -0.25584E-04  8576   0.137E-01    0.699E-02
DAV:  13    -0.393377498939E+03    0.15248E-04   -0.35024E-05  4784   0.758E-02    0.273E-02
DAV:  14    -0.393377499220E+03   -0.28039E-06   -0.16970E-05  3848   0.502E-02
   1 F= -.39337750E+03 E0= -.39337750E+03  d E =-.388938E-60

VASP's OUTCAR for state S43, positions and forces, with the atoms in the order O O O O O O O O O O O O O O O O O O O O K K K K K K K K Cr Cr Cr Cr Pd Pd Pd Pd:
 POSITION                                       TOTAL-FORCE (eV/Angst)
 -----------------------------------------------------------------------------------
     -7.04280     -1.36017    -12.58570         0.002163     -0.000000      0.002445
     -0.05367     -4.08051     -1.25829        -0.002163     -0.000000     -0.002445
     -6.72352     -1.36017     -4.63534         0.005451     -0.000000     -0.008689
     -0.37295     -4.08051     -9.20864        -0.005451     -0.000000      0.008689
     -6.12560     -1.36017     -7.22348         0.001590     -0.000000      0.006414
     -0.97087     -4.08051     -6.62051        -0.001590     -0.000000     -0.006414
     -2.21516     -1.36017     -0.22678         0.001940     -0.000000      0.004033
     -4.88131     -4.08051    -13.61720        -0.001940     -0.000000     -0.004033
     -2.47649     -5.43545     -3.45431        -0.001646     -0.004180     -0.006193
     -2.47649     -2.72557     -3.45431        -0.001646      0.004180     -0.006193
     -4.61998     -0.00523    -10.38968         0.001646      0.004180      0.006193
     -4.61998     -2.71511    -10.38968         0.001646     -0.004180      0.006193
     -2.53620     -2.71740     -8.29554         0.001004     -0.011660      0.000138
     -2.02377     -0.01150    -11.76863        -0.000042      0.000423     -0.007159
     -5.07270     -2.73184     -2.07535         0.000042      0.000423      0.007159
     -4.56026     -5.43774     -5.54844        -0.001004     -0.011660     -0.000138
     -5.07270     -5.42918     -2.07535         0.000042     -0.000423      0.007159
     -4.56026     -2.72328     -5.54844        -0.001004      0.011660     -0.000138
     -2.53620     -0.00294     -8.29554         0.001004      0.011660      0.000138
     -2.02377     -2.70884    -11.76863        -0.000042     -0.000423     -0.007159
     -0.41645     -1.36017     -2.14723        -0.001948     -0.000000     -0.008906
     -0.09447     -4.08051     -4.20004         0.004779     -0.000000     -0.003225
     -7.00200     -1.36017     -9.64395        -0.004779     -0.000000      0.003225
     -6.68002     -4.08051    -11.69675         0.001948     -0.000000      0.008906
     -1.99453     -1.36017     -5.89360         0.000966     -0.000000     -0.003870
     -5.10194     -4.08051     -7.95038        -0.000966     -0.000000      0.003870
     -4.54978     -1.36017    -12.81423         0.001446     -0.000000      0.002793
     -2.54668     -4.08051     -1.02976        -0.001446     -0.000000     -0.002793
     -5.59678     -4.08051     -1.27508        -0.023351     -0.000000      0.011293
     -5.49327     -1.36017     -5.72102        -0.002821     -0.000000      0.001507
     -1.60320     -4.08051     -8.12296         0.002821     -0.000000     -0.001507
     -1.49969     -1.36017    -12.56890         0.023351     -0.000000     -0.011293
     -3.35398     -4.08051    -11.01236        -0.022310     -0.000000      0.000081
     -3.74249     -1.36017     -2.83162         0.022310     -0.000000     -0.000081
     -3.51379     -4.08051     -4.42706        -0.003306     -0.000000     -0.015720
     -3.58268     -1.36017     -9.41692         0.003306     -0.000000      0.015720
 -----------------------------------------------------------------------------------
    total drift:                               -0.000000     -0.000000     -0.000000
